# A search for the easiest hydrolysis for F1-1: NaTi3Al3Br4Cl18

Its self-consistent runs, the preliminary ones and those for corrections included. Energies and band edges depend on the cutoff and k-points, and different programs and functionals share no zero
| Program | Functional | Cutoff (eV) | Cell | Å³/atom | k-points | Energy (eV) | Pressure (GPa) | Largest force (eV/Å) |
| --- | --- | --- | --- | --- | --- | --- | --- | --- |
| VASP | r2scan+rvv10 (spin) | 500 | Al2Cl6 | 23.425 | 10 | −62.46462 |  | 0.0332 |
| VASP | r2scan+rvv10 | 600 | Al2Cl6 | 21.958 | 10 | −62.51105 | 0.024 | 0.0033 |
| VASP | r2scan+rvv10 | 600 | Al2Cl6 | 21.958 | 39 | −62.51158 | 0.114 | 0.0037 |
| VASP | r2scan+rvv10 (spin) | 500 | Ti8Br32 | 38.163 | 2 | −590.49854 |  | 0.1229 |
| VASP | r2scan+rvv10 | 600 | Ti8Br32 | 34.184 | 2 | −590.97671 | −0.006 | 0.0015 |
| VASP | r2scan+rvv10 | 600 | Ti8Br32 | 34.184 | 4 | −590.97827 | 0.026 | 0.0019 |
| VASP | r2scan+rvv10 (spin) | 500 | Ti2Cl8 | 28.034 | 9 | −94.36588 |  | 0.0853 |
| VASP | r2scan+rvv10 | 600 | Ti2Cl8 | 24.652 | 7 | −94.53747 | −0.017 | 0.0040 |
| VASP | r2scan+rvv10 | 600 | Ti2Cl8 | 24.459 | 8 | −94.53866 | 0.023 | 0.0045 |
| VASP | r2scan+rvv10 | 600 | Ti2Cl8 | 24.459 | 32 | −94.53924 | 0.150 | 0.0034 |
| VASP | r2scan+rvv10 (spin) | 500 | Ti2Br2Cl6 | 33.836 | 10 | −107.60960 |  | 0.0564 |
| VASP | r2scan+rvv10 | 600 | Ti2Br2Cl6 | 30.401 | 6 | −107.71948 | −0.014 | 0.0067 |
| VASP | r2scan+rvv10 | 600 | Ti2Br2Cl6 | 30.401 | 25 | −107.71940 | 0.058 | 0.0062 |
| VASP | r2scan+rvv10 (spin) | 500 | Ti4Cl16 | 32.491 | 6 | −188.58104 |  | 0.0439 |
| VASP | r2scan+rvv10 | 600 | Ti4Cl16 | 28.612 | 4 | −188.85053 | −0.004 | 0.0057 |
| VASP | r2scan+rvv10 | 600 | Ti4Cl16 | 28.612 | 15 | −188.84979 | 0.092 | 0.0081 |
| VASP | r2scan+rvv10 | 600 | O1H2 | 650.000 | 1 | −15.06425 | −0.002 | 0.0013 |
| VASP | r2scan+rvv10 | 600 | O1H2 | 650.000 | 1 | −15.06426 | −0.002 | 0.0012 |
| VASP | r2scan+rvv10 | 600 | Cl1H1 | 975.000 | 1 | −10.09777 | −0.000 | 0.0006 |
| VASP | r2scan+rvv10 | 600 | Cl1H1 | 975.000 | 1 | −10.09772 | −0.000 | 0.0006 |
| VASP | r2scan+rvv10 (spin) | 500 | Al4O6 | 8.514 | 13 | −95.09788 |  | 0.0292 |
| VASP | r2scan+rvv10 | 600 | Al4O6 | 8.441 | 10 | −95.10422 | 0.030 | 0.0027 |
| VASP | r2scan+rvv10 | 600 | Al4O6 | 8.441 | 32 | −95.10554 | 0.064 | 0.0028 |
| VASP | r2scan+rvv10 (spin) | 500 | Al2Cl2O2 | 15.217 | 18 | −52.49212 |  | 0.1169 |
| VASP | r2scan+rvv10 | 600 | Al2Cl2O2 | 14.697 | 15 | −52.50459 | 0.002 | 0.0035 |
| VASP | r2scan+rvv10 | 600 | Al2Cl2O2 | 14.697 | 54 | −52.50864 | 0.046 | 0.0012 |
